# Phonons of BaF2 in DFT: Ba2AuF7

Calculated with VASP (r²SCAN+rVV10) and phonopy.

## The displacements

| Run | Atom | Displacement (Å) | Energy above the undisplaced cell (meV) | Restoring force over displacement (eV/Å²) | Electronic steps |
| --- | --- | --- | --- | --- | --- |
| 1 | F 1 | 0.0115 0.0115 0.0115 | 6.53 | 3.657 | 11 |
| 2 | Ba 33 | 0.0115 0.0115 0.0115 | 7.26 | 7.269 | 13 |
| 3 | F 1 | −0.0115 −0.0115 −0.0115 | 6.50 | 3.520 | 12 |
| 4 | Ba 33 | −0.0115 −0.0115 −0.0115 | 7.26 | 7.273 | 11 |

## The run that the report quotes

```
DAV:   5    -0.729888137113E+03    0.28065E-02   -0.11726E-02   776   0.557E-01    0.144E-01
DAV:   6    -0.729888308795E+03   -0.17168E-03   -0.30565E-03   800   0.230E-01    0.601E-02
DAV:   7    -0.729888231841E+03    0.76954E-04   -0.26540E-04   720   0.626E-02    0.263E-02
DAV:   8    -0.729888224507E+03    0.73342E-05   -0.62740E-05   816   0.282E-02    0.550E-03
DAV:   9    -0.729888207368E+03    0.17139E-04   -0.97596E-07   368   0.626E-03    0.269E-03
DAV:  10    -0.729888202188E+03    0.51802E-05   -0.42798E-07   368   0.506E-03    0.141E-03
DAV:  11    -0.729888202230E+03   -0.42281E-07   -0.19843E-07   336   0.320E-03
   1 F= -.72988820E+03 E0= -.72988820E+03  d E =-.191414E-23
```

```
  FREE ENERGIE OF THE ION-ELECTRON SYSTEM (eV)
  ---------------------------------------------------
  free  energy   TOTEN  =      -729.88820223 eV

  energy  without entropy=     -729.88820223  energy(sigma->0) =     -729.88820223
 POSITION                                       TOTAL-FORCE (eV/Angst)
 -----------------------------------------------------------------------------------
      4.62403      4.62403      4.62403        -0.013673     -0.013673     -0.013673
     -1.54134      1.54134      1.54134         0.005086      0.000463      0.000463
     -1.54134      4.62403      4.62403        -0.003404     -0.000544     -0.000544
     -1.54134      7.70671      7.70671        -0.005335     -0.010296     -0.010296
      1.54134     -1.54134      1.54134         0.000463      0.005086      0.000463
      1.54134      1.54134      4.62403        -0.010296     -0.010296     -0.005335
      1.54134      4.62403      7.70671        -0.003582     -0.002581      0.000825
      1.54134      7.70671     10.78940         0.000825     -0.003582     -0.002581
      4.62403     -1.54134      4.62403        -0.000544     -0.003404     -0.000544
      4.62403      1.54134      7.70671        -0.002581     -0.003582      0.000825
      4.62403      4.62403     10.78940        -0.000544     -0.000544     -0.003404
     -1.54134      1.54134      7.70671        -0.002581      0.000825     -0.003582
      7.70671     -1.54134      7.70671        -0.010296     -0.005335     -0.010296
      7.70671      1.54134     10.78940        -0.003582      0.000825     -0.002581
      1.54134     -1.54134      7.70671         0.000825     -0.002581     -0.003582
      1.54134      1.54134     10.78940         0.000463      0.000463      0.005086
      1.54134      1.54134      1.54134        -0.012690     -0.012690     -0.012690
      1.54134      4.62403      4.62403        -0.002215     -0.006746     -0.006746
      1.54134      7.70671      7.70671         0.000026      0.002793      0.002793
     -4.62403      4.62403      4.62403         0.008367      0.003818      0.003818
      4.62403      1.54134      4.62403        -0.006746     -0.002215     -0.006746
      4.62403      4.62403      7.70671         0.003818      0.003818      0.008367
     -1.54134      1.54134      4.62403         0.004190      0.000757     -0.000276
     -1.54134      4.62403      7.70671        -0.000276      0.004190      0.000757
      7.70671      1.54134      7.70671         0.002793      0.000026      0.002793
      1.54134     -1.54134      4.62403         0.000757      0.004190     -0.000276
      1.54134      1.54134      7.70671         0.002793      0.002793      0.000026
      1.54134      4.62403     10.78940         0.000757     -0.000276      0.004190
      4.62403     -4.62403      4.62403         0.003818      0.008367      0.003818
      4.62403     -1.54134      7.70671         0.004190     -0.000276      0.000757
      4.62403      1.54134     10.78940        -0.000276      0.000757      0.004190
      4.62403      4.62403     13.87209        -0.006746     -0.006746     -0.002215
      3.07114      3.07114      3.07114         0.083981      0.083981      0.083981
      3.08269      6.16537      6.16537         0.004254     -0.015900     -0.015900
     -3.08269      3.08269      3.08269        -0.005996      0.000674      0.000674
     -3.08269      6.16537      6.16537         0.004510     -0.016073     -0.016073
      6.16537      3.08269      6.16537        -0.015900      0.004254     -0.015900
     -0.00000     -0.00000      3.08269        -0.016073     -0.016073      0.004510
     -0.00000      3.08269      6.16537         0.003403      0.004396      0.003225
     -0.00000      6.16537      9.24806         0.003225      0.003403      0.004396
      3.08269     -3.08269      3.08269         0.000674     -0.005996      0.000674
      3.08269      0.00000      6.16537         0.004396      0.003403      0.003225
      3.08269      3.08269      9.24806         0.000674      0.000674     -0.005996
      3.08269      6.16537     12.33074         0.004396      0.003225      0.003403
      6.16537     -3.08269      6.16537        -0.016073      0.004510     -0.016073
      6.16537     -0.00000      9.24806         0.003403      0.003225      0.004396
      6.16537      3.08269     12.33074         0.003225      0.004396      0.003403
     -0.00000     -0.00000      9.24806        -0.015900     -0.015900      0.004254
 -----------------------------------------------------------------------------------
    total drift:                                0.000399      0.000384      0.000397
```

## Frequencies at the wave vectors that the supercell holds, in THz

(0.500, −0.250, −0.250): 2.09 2.86 3.88 5.47 6.20 6.47 6.47 7.40 9.23

(0.500, 0.500, −0.000): 2.80 2.80 4.72 4.76 5.47 5.47 7.11 7.11 9.61

Further known sources of error: the phonons' missing dipole–dipole term.
